# Phonons of S27 in DFT: Rb2Sr2AsN

Calculated with VASP (r²SCAN+rVV10) and phonopy.

## The displacements

| Run | Atom | Displacement (Å) | Energy above the undisplaced cell (meV) | Restoring force over displacement (eV/Å²) | Electronic steps |
| --- | --- | --- | --- | --- | --- |
| 1 | N 1 | −0.0080 0.0183 −0.0000 | 1.23 | 6.311 | 19 |
| 2 | N 1 | −0.0002 −0.0064 −0.0189 | 0.93 | 3.907 | 14 |
| 3 | N 1 | −0.0138 −0.0145 −0.0000 | 1.52 | 7.433 | 15 |
| 4 | N 5 | −0.0080 0.0183 −0.0000 | 1.10 | 5.394 | 14 |
| 5 | N 5 | −0.0002 −0.0064 −0.0189 | 0.82 | 4.371 | 17 |
| 6 | N 5 | −0.0138 −0.0145 −0.0000 | 1.26 | 6.035 | 13 |
| 7 | As 9 | −0.0080 0.0183 −0.0000 | 0.45 | 3.808 | 14 |
| 8 | As 9 | −0.0002 −0.0064 −0.0189 | 0.53 | 3.076 | 15 |
| 9 | As 9 | −0.0138 −0.0145 −0.0000 | 0.74 | 2.608 | 14 |
| 10 | As 13 | −0.0080 0.0183 −0.0000 | 0.45 | 2.449 | 14 |
| 11 | As 13 | −0.0002 −0.0064 −0.0189 | 0.61 | 2.928 | 15 |
| 12 | As 13 | −0.0138 −0.0145 −0.0000 | 0.51 | 2.785 | 13 |
| 13 | Rb 17 | −0.0080 0.0183 −0.0000 | 0.54 | 2.501 | 40 |
| 14 | Rb 17 | −0.0002 −0.0064 −0.0189 | 0.39 | 1.681 | 13 |
| 15 | Rb 17 | −0.0138 −0.0145 −0.0000 | 0.36 | 1.800 | 15 |
| 16 | Rb 21 | −0.0080 0.0183 −0.0000 | 0.20 | 1.194 | 15 |
| 17 | Rb 21 | −0.0002 −0.0064 −0.0189 | 0.38 | 1.377 | 15 |
| 18 | Rb 21 | −0.0138 −0.0145 −0.0000 | 0.28 | 1.621 | 15 |
| 19 | Rb 25 | −0.0080 0.0183 −0.0000 | 0.28 | 1.178 | 14 |
| 20 | Rb 25 | −0.0002 −0.0064 −0.0189 | 0.39 | 1.665 | 14 |
| 21 | Rb 25 | −0.0138 −0.0145 −0.0000 | 0.56 | 2.621 | 14 |
| 22 | Rb 27 | −0.0080 0.0183 −0.0000 | 0.33 | 1.131 | 15 |
| 23 | Rb 27 | −0.0002 −0.0064 −0.0189 | 0.42 | 1.511 | 19 |
| 24 | Rb 27 | −0.0138 −0.0145 −0.0000 | 0.21 | 1.176 | 15 |
| 25 | Sr 33 | −0.0080 0.0183 −0.0000 | 1.18 | 5.932 | 15 |
| 26 | Sr 33 | −0.0002 −0.0064 −0.0189 | 0.99 | 4.842 | 13 |
| 27 | Sr 33 | −0.0138 −0.0145 −0.0000 | 1.43 | 6.822 | 14 |
| 28 | Sr 37 | −0.0080 0.0183 −0.0000 | 1.22 | 6.086 | 14 |
| 29 | Sr 37 | −0.0002 −0.0064 −0.0189 | 1.60 | 7.653 | 15 |
| 30 | Sr 37 | −0.0138 −0.0145 −0.0000 | 1.35 | 6.672 | 14 |
| 31 | Sr 41 | −0.0080 0.0183 −0.0000 | 1.17 | 5.709 | 15 |
| 32 | Sr 41 | −0.0002 −0.0064 −0.0189 | 1.10 | 5.226 | 14 |
| 33 | Sr 41 | −0.0138 −0.0145 −0.0000 | 1.11 | 4.960 | 14 |
| 34 | Sr 45 | −0.0080 0.0183 −0.0000 | 1.37 | 6.340 | 15 |
| 35 | Sr 45 | −0.0002 −0.0064 −0.0189 | 1.03 | 5.495 | 14 |
| 36 | Sr 45 | −0.0138 −0.0145 −0.0000 | 1.17 | 5.188 | 14 |
| 37 | N 1 | 0.0080 −0.0183 0.0000 | 1.29 | 6.245 | 23 |
| 38 | N 1 | 0.0002 0.0064 0.0189 | 0.61 | 3.750 | 15 |
| 39 | N 1 | 0.0138 0.0145 0.0000 | 1.49 | 7.554 | 15 |
| 40 | N 5 | 0.0080 −0.0183 0.0000 | 1.02 | 5.194 | 13 |
| 41 | N 5 | 0.0002 0.0064 0.0189 | 0.92 | 4.291 | 13 |
| 42 | N 5 | 0.0138 0.0145 0.0000 | 1.15 | 5.948 | 16 |
| 43 | As 9 | 0.0080 −0.0183 0.0000 | 1.12 | 3.999 | 14 |
| 44 | As 9 | 0.0002 0.0064 0.0189 | 0.88 | 3.970 | 26 |
| 45 | As 9 | 0.0138 0.0145 0.0000 | 0.32 | 2.690 | 15 |
| 46 | As 13 | 0.0080 −0.0183 0.0000 | 0.52 | 2.293 | 14 |
| 47 | As 13 | 0.0002 0.0064 0.0189 | 0.76 | 3.853 | 14 |
| 48 | As 13 | 0.0138 0.0145 0.0000 | 0.62 | 2.844 | 13 |
| 49 | Rb 17 | 0.0080 −0.0183 0.0000 | 0.46 | 2.478 | 40 |
| 50 | Rb 17 | 0.0002 0.0064 0.0189 | 0.32 | 1.765 | 14 |
| 51 | Rb 17 | 0.0138 0.0145 0.0000 | 0.34 | 1.706 | 14 |
| 52 | Rb 21 | 0.0080 −0.0183 0.0000 | 0.29 | 1.204 | 15 |
| 53 | Rb 21 | 0.0002 0.0064 0.0189 | 0.19 | 1.388 | 15 |
| 54 | Rb 21 | 0.0138 0.0145 0.0000 | 0.37 | 1.583 | 18 |
| 55 | Rb 25 | 0.0080 −0.0183 0.0000 | 0.20 | 1.193 | 15 |
| 56 | Rb 25 | 0.0002 0.0064 0.0189 | 0.29 | 1.677 | 14 |
| 57 | Rb 25 | 0.0138 0.0145 0.0000 | 0.49 | 2.588 | 16 |
| 58 | Rb 27 | 0.0080 −0.0183 0.0000 | 0.14 | 1.130 | 14 |
| 59 | Rb 27 | 0.0002 0.0064 0.0189 | 0.21 | 1.533 | 14 |
| 60 | Rb 27 | 0.0138 0.0145 0.0000 | 0.27 | 1.171 | 14 |
| 61 | Sr 33 | 0.0080 −0.0183 0.0000 | 1.27 | 6.247 | 17 |
| 62 | Sr 33 | 0.0002 0.0064 0.0189 | 0.97 | 4.847 | 14 |
| 63 | Sr 33 | 0.0138 0.0145 0.0000 | 1.40 | 7.239 | 13 |
| 64 | Sr 37 | 0.0080 −0.0183 0.0000 | 1.25 | 6.156 | 13 |
| 65 | Sr 37 | 0.0002 0.0064 0.0189 | 1.46 | 7.617 | 16 |
| 66 | Sr 37 | 0.0138 0.0145 0.0000 | 1.32 | 6.744 | 18 |
| 67 | Sr 41 | 0.0080 −0.0183 0.0000 | 1.12 | 5.682 | 14 |
| 68 | Sr 41 | 0.0002 0.0064 0.0189 | 0.99 | 5.224 | 13 |
| 69 | Sr 41 | 0.0138 0.0145 0.0000 | 0.87 | 4.914 | 13 |
| 70 | Sr 45 | 0.0080 −0.0183 0.0000 | 1.21 | 6.483 | 18 |
| 71 | Sr 45 | 0.0002 0.0064 0.0189 | 1.19 | 5.462 | 15 |
| 72 | Sr 45 | 0.0138 0.0145 0.0000 | 0.92 | 5.193 | 12 |

## The run that the report quotes

```
DAV:   9    -0.784695512093E+03   -0.15575E-03   -0.42316E-04  7296   0.555E-02    0.217E+00
DAV:  10    -0.784696058714E+03   -0.54662E-03   -0.12754E-03  7136   0.697E-02    0.804E-01
DAV:  11    -0.784695639580E+03    0.41913E-03   -0.67456E-04  6080   0.641E-02    0.159E+00
DAV:  12    -0.784695256520E+03    0.38306E-03   -0.21002E-03  6208   0.712E-02    0.129E+00
DAV:  13    -0.784695217983E+03    0.38536E-04   -0.31444E-04  5120   0.289E-02    0.662E-01
DAV:  14    -0.784695213433E+03    0.45497E-05   -0.46776E-05  5008   0.161E-02    0.205E-01
DAV:  15    -0.784695213117E+03    0.31610E-06   -0.13440E-05  4952   0.942E-03
   1 F= -.78469521E+03 E0= -.78469521E+03  d E =-.337788E-27
```

```
  FREE ENERGIE OF THE ION-ELECTRON SYSTEM (eV)
  ---------------------------------------------------
  free  energy   TOTEN  =      -784.69521312 eV

  energy  without entropy=     -784.69521312  energy(sigma->0) =     -784.69521312
 POSITION                                       TOTAL-FORCE (eV/Angst)
 -----------------------------------------------------------------------------------
     -3.62772     -3.73874     -5.58318         0.004957      0.009159     -0.015725
    -10.57324     -3.72769     -5.58706        -0.000064      0.001909      0.007067
    -10.37449      0.08202     -5.30016         0.001620      0.002245     -0.009026
     -3.42898      0.07097     -5.29628        -0.000119     -0.001657     -0.007494
     -7.45556      2.58100     -5.08088         0.014514     -0.018255     -0.029034
    -10.01779     -7.39875     -5.07768         0.004563      0.000762     -0.003769
     -6.54666     -6.23772     -5.80247        -0.018281     -0.013421     -0.029608
     -3.98443      3.74203     -5.80566        -0.005415     -0.000443      0.002607
     -6.96158     -2.09824     -8.11767        -0.000983      0.015392     -0.012820
     -9.52381    -12.07799     -8.11447        -0.002606      0.016948     -0.013494
     -7.04064     -1.55848     -2.76567        -0.000129     -0.013157      0.013718
     -4.47841      8.42128     -2.76887         0.002385     -0.017085      0.013800
     -3.63884     -6.56839     -9.35921        -0.004980      0.001344      0.000327
    -10.58436     -6.55734     -9.36310        -0.004225      0.000008     -0.003281
    -10.36338      2.91168     -1.52413         0.005645      0.000071     -0.003675
     -3.41786      2.90063     -1.52024         0.004243     -0.000383      0.003921
     -8.57139     -8.80755     -7.57211         0.001474     -0.001367      0.002555
     -6.00916      1.17220     -7.57530         0.002409     -0.001306      0.002432
     -5.43083      5.15084     -3.31123        -0.007157      0.000778     -0.002174
     -7.99306     -4.82892     -3.30804         0.007140      0.000482     -0.001382
     -7.33488      3.77793     -0.01303        -0.005683      0.001537      0.000560
     -9.89711     -6.20183     -0.00983        -0.003078      0.000475      0.004412
     -6.66734     -7.43464    -10.87032         0.004473     -0.001608     -0.007186
     -4.10511      2.54511    -10.87351         0.003511     -0.000606     -0.004795
     -1.74467     -4.02555    -10.51655         0.003295     -0.000486      0.002470
     -8.69019     -4.01450    -10.52043         0.003051     -0.000442      0.002271
    -10.38702     -1.25211     -8.81472         0.001857     -0.004711      0.006404
     -3.44150     -1.26316     -8.81084         0.002212     -0.004419      0.007128
     -3.61520     -2.40461     -2.06862        -0.005116     -0.002526     -0.010630
    -10.56072     -2.39356     -2.07250        -0.001756      0.004900     -0.007105
    -12.25755      0.36883     -0.36679        -0.002863      0.001077     -0.003149
     -5.31203      0.35778     -0.36291        -0.003366      0.000393     -0.003294
    -12.11431     -1.72000     -5.31080        -0.000382      0.001591      0.000076
     -5.16879     -1.73105     -5.30691         0.000670      0.000877      0.002903
     -1.88791     -1.93671     -5.57254        -0.000041     -0.001639      0.000268
     -8.83343     -1.92566     -5.57643        -0.000004     -0.001934      0.000740
     -4.65264     -5.62303     -4.22651        -0.004236      0.041452      0.151795
    -11.59796     -5.60558     -4.21145         0.000325      0.000067      0.003422
     -9.34977      1.95991     -6.67578        -0.004584     -0.028721     -0.027467
     -2.40426      1.94886     -6.67189        -0.000291      0.000060     -0.003187
     -6.36371      4.43233     -6.57484         0.026384      0.002461     -0.008526
     -8.92593     -5.54743     -6.57164         0.004295      0.001131      0.001570
     -7.63851     -8.08904     -4.30850        -0.010245     -0.002804      0.001091
     -5.07628      1.89071     -4.31170        -0.006602     -0.001687     -0.001998
     -8.67609      0.96783     -3.53608         0.010492     -0.001319      0.003441
     -1.73058      0.95678     -3.53220         0.010348     -0.000111     -0.003722
     -5.32612     -4.62454     -7.34726        -0.017486      0.014930     -0.026419
    -12.27164     -4.61349     -7.35114        -0.010171      0.000039      0.003981
 -----------------------------------------------------------------------------------
    total drift:                               -0.000090     -0.000084     -0.000354
```

## Frequencies at the wave vectors that the supercell holds, in THz

(0.500, 0.500, 0.000): 0.82 0.84 1.07 1.07 1.28 1.31 1.38 1.38 1.43 1.51 1.57 1.64 1.72 1.72 1.79 1.81 1.87 1.91 1.95 2.12 2.14 2.17 2.25 2.40 2.41 2.50 2.54 2.56 2.61 2.63 2.76 2.80 2.84 3.01 3.08 3.13 3.19 3.23 3.26 3.29 3.45 3.47 3.62 3.62 3.72 3.74 3.83 3.96 4.01 4.06 4.14 4.31 4.32 4.46 4.51 4.71 5.19 5.23 5.64 5.67 7.43 7.82 8.39 8.55 9.04 9.60 9.71 9.85 11.78 11.95 12.68 12.93

Further known sources of error: the phonons' missing dipole–dipole term.
